# HSE06 in a strained film for S227: MoXeO3

Its self-consistent runs, the preliminary ones and those for corrections included. Energies and band edges depend on the cutoff and k-points, and different programs and functionals share no zero. A gap that is reported also takes in k-points off these meshes
| Program | Functional | Cutoff (eV) | Cell | Å³/atom | k-points | Energy (eV) | Band edges on its mesh (eV) | Pressure (GPa) | Largest force (eV/Å) |
| --- | --- | --- | --- | --- | --- | --- | --- | --- | --- |
| Our DFT code | r2scan+rvv10 | 500 | Mo8Xe8O24 | 22.047 | 18 | −96662.51407 | 2.5579 4.0807 | −0.051 | 0.0015 |
| Our DFT code | r2scan+rvv10 | 500 | Mo8Xe8O24 | 22.269 | 18 | −96662.50873 | 2.4501 3.9785 | −0.125 | 0.0013 |
| Our DFT code | r2scan+rvv10 | 500 | Mo8Xe8O24 | 22.269 | 18 | −96662.49907 | 2.4100 4.0642 | −0.217 | 0.0012 |
| Our DFT code | r2scan+rvv10 | 500 | Mo8Xe8O24 | 22.269 | 18 | −96662.49292 | 2.4339 3.9449 | −0.300 | 0.0011 |
| Our DFT code | r2scan+rvv10 | 500 | Mo8Xe8O24 | 22.047 | 18 | −96662.51153 | 2.5522 4.0921 | −0.061 | 0.0017 |
| Our DFT code | r2scan+rvv10 | 500 | Mo8Xe8O24 | 21.888 | 18 | −96662.50914 | 2.6657 4.1283 | 0.150 | 0.0027 |
| Our DFT code | r2scan+rvv10 | 500 | Mo8Xe8O24 | 22.207 | 18 | −96662.50306 | 2.4510 4.0339 | −0.241 | 0.0017 |
| Our DFT code | hse06 | 500 | Mo8Xe8O24 | 22.047 | 4 | −96500.85557 | 2.1444 4.3227 |  |  |
| Our DFT code | r2scan+rvv10 | 500 | Mo8Xe8O24 | 21.888 | 6 | −96662.50837 | 2.6658 4.1283 |  |  |
| Our DFT code | r2scan+rvv10 | 500 | Mo8Xe8O24 | 22.047 | 6 | −96662.51329 | 2.5579 4.0807 |  |  |
| Our DFT code | r2scan+rvv10 | 500 | Mo8Xe8O24 | 22.207 | 6 | −96662.50223 | 2.4510 4.0338 |  |  |
| Our DFT code | hse06 | 500 | Mo8Xe8O24 | 21.888 | 4 | −96500.80352 | 2.2487 4.3832 |  |  |
| Our DFT code | hse06 | 500 | Mo8Xe8O24 | 22.047 | 4 | −96500.87652 | 2.1400 4.3374 |  |  |
| Our DFT code | hse06 | 500 | Mo8Xe8O24 | 22.207 | 4 | −96500.93384 | 2.0324 4.2922 |  |  |
